# A search under pressure: Bi3SbW3I32

DFT here is VASP in r²SCAN+rVV10.

P1 at 5 GPa, as DFT relaxed it:
P1; a 9.503, b 9.578, c 16.215, α 84.7, β 75.8, γ 61.7
Bi 0.386 0.307 0.499
Bi 0.543 0.748 0.488
Bi 0.662 0.363 0.964
Sb 0.971 0.231 0.396
W 0.734 0.729 0.014
W 0.075 0.519 0.005
W 0.954 0.854 0.004
I 0.512 0.732 0.913
I 0.332 0.236 0.911
I 0.024 0.083 0.898
I 0.759 0.929 0.894
I 0.921 0.501 0.892
I 0.192 0.664 0.876
I 0.319 0.453 0.084
I 0.617 0.547 0.119
I 0.720 0.121 0.102
I 0.031 0.284 0.091
I 0.462 0.973 0.096
I 0.879 0.704 0.142
I 0.107 0.676 0.305
I 0.994 0.471 0.494
I 0.706 0.945 0.500
I 0.473 0.707 0.683
I 0.249 0.658 0.515
I 0.233 0.053 0.521
I 0.858 0.725 0.691
I 0.249 0.374 0.695
I 0.658 0.336 0.549
I 0.871 0.079 0.284
I 0.201 0.261 0.263
I 0.485 0.355 0.314
I 0.313 0.817 0.299
I 0.585 0.314 0.796
I 0.760 0.515 0.327
I 0.553 0.927 0.313
I 0.160 0.866 0.086
I 0.876 0.342 0.710
I 0.382 0.034 0.713
I 0.943 0.960 0.675
Bi has 6 or 7 I at 2.97–3.36 Å; Sb has 5 I at 2.77–3.17 Å; W has 6 I at 2.65–2.96 Å; I–I contacts of 2.71–3.01 Å; W–W contacts of 2.83–2.87 Å.

VASP's OSZICAR for P1 at 5 GPa, and the stress from its OUTCAR, to which the script adds a correction for the finite basis (the Pulay stress):
       N       E                     dE             d eps       ncg     rms          rms(c)
DAV:   1     0.311034584823E+04    0.31103E+04   -0.14808E+05 26864   0.500E+03
DAV:   2    -0.291815849697E+03   -0.34022E+04   -0.32628E+04 27270   0.956E+02
DAV:   3    -0.111769318914E+04   -0.82588E+03   -0.78482E+03 31354   0.311E+02
DAV:   4    -0.121113540060E+04   -0.93442E+02   -0.89087E+02 33592   0.125E+02
DAV:   5    -0.121617310498E+04   -0.50377E+01   -0.48459E+01 33336   0.280E+01
DAV:   6    -0.121642553758E+04   -0.25243E+00   -0.24510E+00 26792   0.399E+00    0.695E+01
DAV:   7    -0.113946454526E+04    0.76961E+02   -0.21719E+01 27336   0.210E+01    0.615E+01
DAV:   8    -0.113973653295E+04   -0.27199E+00   -0.12542E+01 29080   0.881E+00    0.340E+01
DAV:   9    -0.113995896003E+04   -0.22243E+00   -0.43565E+00 25080   0.585E+00    0.103E+01
DAV:  10    -0.113959050625E+04    0.36845E+00   -0.20034E+00 23336   0.299E+00    0.428E+00
DAV:  11    -0.113969654469E+04   -0.10604E+00   -0.27106E-01 28840   0.193E+00    0.398E+00
DAV:  12    -0.113969279924E+04    0.37455E-02   -0.23368E-02 26232   0.434E-01    0.381E+00
DAV:  13    -0.113969070233E+04    0.20969E-02   -0.69164E-03 25856   0.237E-01    0.296E+00
DAV:  14    -0.113969911036E+04   -0.84080E-02   -0.52434E-02 22712   0.709E-01    0.253E+00
DAV:  15    -0.113970043466E+04   -0.13243E-02   -0.17149E-02 22120   0.411E-01    0.629E-01
DAV:  16    -0.113970049231E+04   -0.57652E-04   -0.24557E-03 29136   0.246E-01    0.498E-01
DAV:  17    -0.113970053742E+04   -0.45111E-04   -0.28719E-04 25328   0.520E-02    0.414E-01
DAV:  18    -0.113970073921E+04   -0.20180E-03   -0.83966E-04 25472   0.834E-02    0.239E-01
DAV:  19    -0.113970080833E+04   -0.69121E-04   -0.29610E-04 22224   0.387E-02    0.234E-01
DAV:  20    -0.113970079850E+04    0.98317E-05   -0.27512E-05 12720   0.325E-02
   1 F= -.11397008E+04 E0= -.11396797E+04  d E =-.421214E-01  mag=     0.2457
  in kB      49.55318    49.04041    49.82410     0.27489     0.01226     0.01959
  external pressure =       49.47 kB  Pullay stress =        0.00 kB

P2 at 5 GPa, as DFT relaxed it:
P1; a 9.498, b 9.561, c 15.871, α 94.3, β 96.1, γ 117.3
Bi 0.990 0.970 0.456
Bi 0.822 0.392 0.503
Bi 0.036 0.995 0.942
Sb 0.431 0.707 0.593
W 0.506 0.586 0.000
W 0.380 0.811 0.995
W 0.169 0.477 0.000
I 0.688 0.485 0.903
I 0.372 0.042 0.891
I 0.872 0.213 0.906
I 0.280 0.358 0.882
I 0.547 0.778 0.878
I 0.111 0.634 0.881
I 0.215 0.916 0.088
I 0.806 0.811 0.079
I 0.130 0.254 0.104
I 0.640 0.064 0.083
I 0.531 0.382 0.104
I 0.392 0.668 0.132
I 0.482 0.236 0.503
I 0.783 0.695 0.543
I 0.187 0.082 0.638
I 0.164 0.757 0.442
I 0.172 0.376 0.475
I 0.718 0.032 0.485
I 0.444 0.975 0.291
I 0.585 0.990 0.703
I 0.164 0.684 0.658
I 0.183 0.075 0.290
I 0.426 0.543 0.363
I 0.073 0.628 0.258
I 0.927 0.153 0.280
I 0.901 0.839 0.773
I 0.711 0.732 0.297
I 0.722 0.355 0.315
I 0.938 0.501 0.082
I 0.484 0.509 0.695
I 0.800 0.395 0.705
I 0.011 0.255 0.683
Bi has 5 to 8 I at 2.84–3.54 Å; Sb has 4 I at 2.76–3.24 Å; W has 6 I at 2.66–2.92 Å; I–I contacts of 2.85–3.05 Å; W–W contacts of 2.87–2.90 Å.

VASP's OSZICAR for P2 at 5 GPa, and the stress from its OUTCAR, to which the script adds a correction for the finite basis (the Pulay stress):
       N       E                     dE             d eps       ncg     rms          rms(c)
DAV:   1     0.272939397727E+04    0.27294E+04   -0.15049E+05 27200   0.500E+03
DAV:   2    -0.275524434670E+03   -0.30049E+04   -0.33172E+04 27542   0.102E+03
DAV:   3    -0.111502228682E+04   -0.83950E+03   -0.79771E+03 31584   0.318E+02
DAV:   4    -0.121122704289E+04   -0.96205E+02   -0.91861E+02 33600   0.129E+02
DAV:   5    -0.121650143935E+04   -0.52744E+01   -0.50765E+01 33288   0.286E+01
DAV:   6    -0.121676026365E+04   -0.25882E+00   -0.25125E+00 26848   0.419E+00    0.689E+01
DAV:   7    -0.113959735790E+04    0.77163E+02   -0.20860E+01 27184   0.212E+01    0.612E+01
DAV:   8    -0.114041106405E+04   -0.81371E+00   -0.19304E+01 28896   0.891E+00    0.357E+01
DAV:   9    -0.113967548948E+04    0.73557E+00   -0.19433E+01 24232   0.630E+00    0.122E+01
DAV:  10    -0.113955525095E+04    0.12024E+00   -0.34246E+00 25192   0.342E+00    0.572E+00
DAV:  11    -0.113964012599E+04   -0.84875E-01   -0.33583E-01 29648   0.196E+00    0.415E+00
DAV:  12    -0.113964532477E+04   -0.51988E-02   -0.16882E-01 24496   0.618E-01    0.328E+00
DAV:  13    -0.113965854434E+04   -0.13220E-01   -0.28463E-02 24672   0.522E-01    0.204E+00
DAV:  14    -0.113966654433E+04   -0.80000E-02   -0.39059E-02 24984   0.533E-01    0.589E-01
DAV:  15    -0.113966711371E+04   -0.56938E-03   -0.77237E-03 22880   0.264E-01    0.513E-01
DAV:  16    -0.113966729328E+04   -0.17957E-03   -0.20189E-03 26368   0.146E-01    0.368E-01
DAV:  17    -0.113966736875E+04   -0.75473E-04   -0.14860E-04 21600   0.434E-02    0.307E-01
DAV:  18    -0.113966757480E+04   -0.20605E-03   -0.41529E-04 24008   0.574E-02    0.143E-01
DAV:  19    -0.113966766746E+04   -0.92658E-04   -0.34455E-04 23208   0.467E-02    0.850E-02
DAV:  20    -0.113966767577E+04   -0.83060E-05   -0.32885E-05 14192   0.283E-02
   1 F= -.11396677E+04 E0= -.11396487E+04  d E =-.380026E-01  mag=     0.9520
  in kB      48.98414    48.70350    49.23636    -0.31069     0.16998     0.06845
  external pressure =       48.97 kB  Pullay stress =        0.00 kB

S7 at 5 GPa, as DFT relaxed it:
P1; a 10.926, b 10.935, c 13.059, α 100.2, β 95.5, γ 118.8
Bi 0.381 0.636 0.010
Bi 0.960 0.345 0.014
Bi 0.512 0.070 0.038
Sb 0.689 0.525 0.017
W 0.670 0.500 0.520
W 0.342 0.840 0.539
W 0.993 0.161 0.503
I 0.119 0.019 0.132
I 0.598 0.659 0.646
I 0.951 0.604 0.163
I 0.926 0.305 0.642
I 0.953 0.113 0.861
I 0.932 0.646 0.645
I 0.808 0.146 0.150
I 0.236 0.421 0.145
I 0.044 0.990 0.344
I 0.663 0.247 0.882
I 0.208 0.994 0.935
I 0.101 0.580 0.892
I 0.941 0.961 0.605
I 0.676 0.757 0.150
I 0.545 0.845 0.886
I 0.526 0.332 0.163
I 0.824 0.702 0.887
I 0.374 0.869 0.176
I 0.392 0.394 0.872
I 0.291 0.000 0.697
I 0.263 0.638 0.647
I 0.742 0.341 0.395
I 0.406 0.353 0.397
I 0.076 0.355 0.389
I 0.411 0.693 0.397
I 0.726 0.013 0.390
I 0.740 0.676 0.393
I 0.397 0.037 0.433
I 0.258 0.287 0.604
I 0.611 0.982 0.647
I 0.597 0.322 0.646
I 0.078 0.705 0.433
Bi has 6 I at 2.90–3.20 Å; Sb has 6 I at 2.77–3.12 Å; W has 6 I at 2.58–2.82 Å; I–I contacts of 2.85–2.99 Å.

VASP's OSZICAR for S7 at 5 GPa, and the stress from its OUTCAR, to which the script adds a correction for the finite basis (the Pulay stress):
       N       E                     dE             d eps       ncg     rms          rms(c)
DAV:   1     0.295722999393E+04    0.29572E+04   -0.15003E+05 34188   0.491E+03
DAV:   2    -0.444158392851E+03   -0.34014E+04   -0.32507E+04 35370   0.946E+02
DAV:   3    -0.116369785286E+04   -0.71954E+03   -0.69317E+03 40104   0.284E+02
DAV:   4    -0.122077329750E+04   -0.57075E+02   -0.55566E+02 40620   0.775E+01
DAV:   5    -0.122319483395E+04   -0.24215E+01   -0.23707E+01 36576   0.133E+01
DAV:   6    -0.122336225856E+04   -0.16742E+00   -0.16610E+00 35772   0.437E+00    0.688E+01
DAV:   7    -0.114099305653E+04    0.82369E+02   -0.21301E+01 33804   0.214E+01    0.680E+01
DAV:   8    -0.114285045114E+04   -0.18574E+01   -0.16450E+01 33420   0.621E+00    0.494E+01
DAV:   9    -0.114203447675E+04    0.81597E+00   -0.16296E+01 34332   0.449E+00    0.304E+01
DAV:  10    -0.114180503060E+04    0.22945E+00   -0.30551E+00 31800   0.316E+00    0.170E+01
DAV:  11    -0.114214204460E+04   -0.33701E+00   -0.62862E-01 31560   0.203E+00    0.727E+00
DAV:  12    -0.114196346572E+04    0.17858E+00   -0.16519E-01 31038   0.107E+00    0.544E+00
DAV:  13    -0.114201406151E+04   -0.50596E-01   -0.47047E-02 32064   0.591E-01    0.430E+00
DAV:  14    -0.114200976560E+04    0.42959E-02   -0.15350E-02 34428   0.369E-01    0.321E+00
DAV:  15    -0.114200996304E+04   -0.19744E-03   -0.47175E-02 27276   0.549E-01    0.831E-01
DAV:  16    -0.114201482508E+04   -0.48620E-02   -0.15230E-02 31722   0.317E-01    0.403E-01
DAV:  17    -0.114201496713E+04   -0.14205E-03   -0.11196E-03 34164   0.120E-01    0.427E-01
DAV:  18    -0.114201496858E+04   -0.14578E-05   -0.11998E-04 29136   0.364E-02    0.384E-01
DAV:  19    -0.114201587342E+04   -0.90483E-03   -0.52918E-03 30060   0.178E-01    0.242E-01
DAV:  20    -0.114201612581E+04   -0.25239E-03   -0.12429E-03 30036   0.814E-02    0.154E-01
DAV:  21    -0.114201616334E+04   -0.37533E-04   -0.12955E-04 31188   0.474E-02    0.140E-01
DAV:  22    -0.114201615085E+04    0.12488E-04   -0.61947E-06 13956   0.125E-02    0.137E-01
DAV:  23    -0.114201620835E+04   -0.57498E-04   -0.12733E-05 14376   0.153E-02    0.139E-01
DAV:  24    -0.114201619097E+04    0.17381E-04   -0.99339E-06 13752   0.203E-02    0.191E-01
DAV:  25    -0.114201591194E+04    0.27903E-03   -0.20647E-04 29328   0.361E-02    0.270E-01
DAV:  26    -0.114201563066E+04    0.28129E-03   -0.28783E-04 25212   0.341E-02    0.337E-01
DAV:  27    -0.114201555412E+04    0.76533E-04   -0.11349E-04 29742   0.249E-02    0.377E-01
DAV:  28    -0.114201554870E+04    0.54228E-05   -0.70859E-06 13746   0.126E-02
   1 F= -.11420155E+04 E0= -.11420044E+04  d E =-.222598E-01  mag=     0.1709
  in kB      49.18339    49.03038    49.19604    -0.00451     0.05654    -0.05062
  external pressure =       49.14 kB  Pullay stress =        0.00 kB

S8 at 5 GPa, as DFT relaxed it:
P1; a 10.923, b 11.027, c 13.484, α 68.5, β 81.4, γ 60.8
Bi 0.186 0.425 0.973
Bi 0.483 0.560 0.989
Bi 0.760 0.736 0.980
Sb 0.305 0.011 0.975
W 0.346 0.989 0.474
W 0.018 0.662 0.449
W 0.670 0.313 0.491
I 0.833 0.129 0.859
I 0.573 0.943 0.356
I 0.559 0.029 0.842
I 0.895 0.266 0.377
I 0.082 0.008 0.100
I 0.228 0.268 0.340
I 0.265 0.877 0.840
I 0.124 0.303 0.824
I 0.450 0.366 0.614
I 0.519 0.709 0.137
I 0.686 0.268 0.116
I 0.397 0.129 0.109
I 0.544 0.289 0.360
I 0.987 0.737 0.829
I 0.822 0.917 0.068
I 0.710 0.589 0.844
I 0.209 0.582 0.103
I 0.442 0.434 0.847
I 0.954 0.403 0.110
I 0.244 0.624 0.335
I 0.904 0.626 0.305
I 0.117 0.040 0.587
I 0.460 0.714 0.610
I 0.798 0.349 0.649
I 0.800 0.707 0.575
I 0.790 0.032 0.606
I 0.450 0.052 0.599
I 0.140 0.697 0.587
I 0.595 0.593 0.406
I 0.896 0.951 0.340
I 0.248 0.925 0.344
I 0.121 0.380 0.551
Bi has 6 I at 2.89–3.19 Å; Sb has 6 I at 2.75–3.15 Å; W has 6 I at 2.55–2.96 Å; I–I contacts of 2.90–2.97 Å.

VASP's OSZICAR for S8 at 5 GPa, and the stress from its OUTCAR, to which the script adds a correction for the finite basis (the Pulay stress):
       N       E                     dE             d eps       ncg     rms          rms(c)
DAV:   1     0.295871358966E+04    0.29587E+04   -0.15009E+05 34272   0.491E+03
DAV:   2    -0.440537016362E+03   -0.33993E+04   -0.32410E+04 35196   0.933E+02
DAV:   3    -0.116439351287E+04   -0.72386E+03   -0.69679E+03 40296   0.283E+02
DAV:   4    -0.122078945415E+04   -0.56396E+02   -0.54852E+02 40680   0.767E+01
DAV:   5    -0.122321863867E+04   -0.24292E+01   -0.23772E+01 36696   0.131E+01
DAV:   6    -0.122338028313E+04   -0.16164E+00   -0.16033E+00 35460   0.437E+00    0.689E+01
DAV:   7    -0.114099842975E+04    0.82382E+02   -0.21159E+01 33660   0.214E+01    0.681E+01
DAV:   8    -0.114278132432E+04   -0.17829E+01   -0.16145E+01 33570   0.622E+00    0.487E+01
DAV:   9    -0.114207598006E+04    0.70534E+00   -0.21525E+01 33720   0.464E+00    0.272E+01
DAV:  10    -0.114176079297E+04    0.31519E+00   -0.33373E+00 30714   0.327E+00    0.141E+01
DAV:  11    -0.114321219510E+04   -0.14514E+01   -0.11329E+01 31452   0.216E+00    0.583E+00
DAV:  12    -0.114195468909E+04    0.12575E+01   -0.10999E+01 33240   0.137E+00    0.361E+00
DAV:  13    -0.114330138313E+04   -0.13467E+01   -0.13126E+01 32628   0.581E-01    0.431E+00
DAV:  14    -0.114199579424E+04    0.13056E+01   -0.17292E+01 35298   0.727E-01    0.261E+00
DAV:  15    -0.114202832080E+04   -0.32527E-01   -0.34068E-01 33384   0.231E-01    0.213E+00
DAV:  16    -0.114203330571E+04   -0.49849E-02   -0.16349E-02 30168   0.275E-01    0.148E+00
DAV:  17    -0.114203726797E+04   -0.39623E-02   -0.16018E-02 30570   0.306E-01    0.630E-01
DAV:  18    -0.114251105335E+04   -0.47379E+00   -0.47244E+00 32436   0.141E-01    0.218E+00
DAV:  19    -0.114199303368E+04    0.51802E+00   -0.13649E+01 27468   0.473E-01    0.723E-01
DAV:  20    -0.114201681151E+04   -0.23778E-01   -0.21269E-01 25836   0.126E-01    0.648E-01
DAV:  21    -0.114201928312E+04   -0.24716E-02   -0.21944E-02 32328   0.573E-02    0.587E-01
DAV:  22    -0.114203797894E+04   -0.18696E-01   -0.17019E-03 27486   0.758E-02    0.500E-01
DAV:  23    -0.114203967478E+04   -0.16958E-02   -0.14870E-02 33048   0.571E-02    0.521E-01
DAV:  24    -0.114204022372E+04   -0.54895E-03   -0.36848E-03 27456   0.315E-02    0.510E-01
DAV:  25    -0.114204059384E+04   -0.37012E-03   -0.73873E-04 28836   0.529E-02    0.491E-01
DAV:  26    -0.114204096737E+04   -0.37353E-03   -0.12767E-03 27264   0.656E-02    0.509E-01
DAV:  27    -0.114204086278E+04    0.10459E-03   -0.31703E-04 28104   0.467E-02    0.507E-01
DAV:  28    -0.114204071587E+04    0.14692E-03   -0.12088E-04 23694   0.260E-02    0.509E-01
DAV:  29    -0.114204114160E+04   -0.42573E-03   -0.23038E-03 25602   0.907E-02    0.533E-01
DAV:  30    -0.114204110044E+04    0.41161E-04   -0.37623E-04 28494   0.461E-02    0.534E-01
DAV:  31    -0.114204130160E+04   -0.20116E-03   -0.47484E-04 26730   0.435E-02    0.498E-01
DAV:  32    -0.114204066816E+04    0.63344E-03   -0.14454E-03 24954   0.738E-02    0.439E-01
DAV:  33    -0.114204029588E+04    0.37228E-03   -0.10740E-03 29496   0.630E-02    0.398E-01
DAV:  34    -0.114204071861E+04   -0.42273E-03   -0.32315E-04 25170   0.458E-02    0.404E-01
DAV:  35    -0.114204100795E+04   -0.28934E-03   -0.56638E-04 28518   0.472E-02    0.421E-01
DAV:  36    -0.114204102016E+04   -0.12216E-04   -0.84321E-05 22236   0.213E-02    0.426E-01
DAV:  37    -0.114204088329E+04    0.13688E-03   -0.63605E-05 19500   0.234E-02    0.420E-01
DAV:  38    -0.114204110315E+04   -0.21986E-03   -0.18106E-04 21792   0.304E-02    0.427E-01
DAV:  39    -0.114204134228E+04   -0.23914E-03   -0.12229E-03 28620   0.646E-02    0.463E-01
DAV:  40    -0.114204152473E+04   -0.18244E-03   -0.13498E-03 30504   0.629E-02    0.499E-01
DAV:  41    -0.114204155097E+04   -0.26238E-04   -0.24320E-04 27198   0.421E-02    0.478E-01
DAV:  42    -0.114204164290E+04   -0.91934E-04   -0.28543E-04 26064   0.349E-02    0.483E-01
DAV:  43    -0.114204169410E+04   -0.51199E-04   -0.18388E-04 29730   0.261E-02    0.492E-01
DAV:  44    -0.114204171927E+04   -0.25169E-04   -0.46976E-05 20448   0.215E-02    0.490E-01
DAV:  45    -0.114204173422E+04   -0.14955E-04   -0.35265E-04 31224   0.387E-02    0.513E-01
DAV:  46    -0.114204176594E+04   -0.31716E-04   -0.23331E-04 27444   0.260E-02    0.527E-01
DAV:  47    -0.114204177210E+04   -0.61622E-05   -0.44823E-05 21048   0.226E-02
   1 F= -.11420418E+04 E0= -.11420332E+04  d E =-.172066E-01  mag=     0.0156
  in kB      48.94493    49.02884    48.97897    -0.03297     0.00696    -0.14566
  external pressure =       48.98 kB  Pullay stress =        0.00 kB

I at 5 GPa, as DFT relaxed it:
Cmce; a 6.595, b 4.288, c 9.447, α 90.0, β 90.0, γ 90.0
I 8f 0.500 0.680 0.122
I–I contacts of 2.78 Å.

VASP's OSZICAR for I at 5 GPa, and the stress from its OUTCAR, to which the script adds a correction for the finite basis (the Pulay stress):
       N       E                     dE             d eps       ncg     rms          rms(c)
DAV:   1    -0.970073722418E+02   -0.97007E+02   -0.90103E-01  5456   0.443E+00    0.271E+00
DAV:   2    -0.970073183715E+02    0.53870E-04   -0.31158E-02  5920   0.750E-01    0.206E+00
DAV:   3    -0.970065024397E+02    0.81593E-03   -0.61363E-03  5736   0.367E-01    0.240E-01
DAV:   4    -0.970064403366E+02    0.62103E-04   -0.88858E-04  5808   0.119E-01    0.488E-02
DAV:   5    -0.970064402704E+02    0.66180E-07   -0.36234E-05  6120   0.254E-02    0.345E-02
DAV:   6    -0.970064455959E+02   -0.53255E-05   -0.12551E-05  5840   0.174E-02    0.113E-02
DAV:   7    -0.970064473410E+02   -0.17451E-05   -0.32010E-06  5392   0.696E-03    0.435E-03
DAV:   8    -0.970064472389E+02    0.10208E-06   -0.16722E-07  3408   0.197E-03
   1 F= -.97006447E+02 E0= -.97006447E+02  d E =-.611344E-10
  in kB      49.84054    48.98848    49.94034     0.00000     0.00000     0.00000
  external pressure =       49.59 kB  Pullay stress =        0.00 kB

SbI3 at 5 GPa, as DFT relaxed it:
Cmc21; a 4.101, b 12.992, c 9.781, α 90.0, β 90.0, γ 90.0
Sb 4a 0.500 0.228 0.809
I 4a 0.000 0.362 0.570
I 4a 0.500 0.133 0.435
I 4a 0.000 0.068 0.744
Sb has 5 I at 2.80–3.00 Å.

VASP's OSZICAR for SbI3 at 5 GPa, and the stress from its OUTCAR, to which the script adds a correction for the finite basis (the Pulay stress):
       N       E                     dE             d eps       ncg     rms          rms(c)
DAV:   1    -0.198781797371E+03   -0.19878E+03   -0.23864E+00  4728   0.177E+01    0.353E+00
DAV:   2    -0.198695481649E+03    0.86316E-01   -0.27624E-01  4696   0.900E+00    0.185E+00
DAV:   3    -0.198699510262E+03   -0.40286E-02   -0.69031E-02  4648   0.281E+00    0.899E-01
DAV:   4    -0.198700626870E+03   -0.11166E-02   -0.95866E-03  4288   0.172E+00    0.401E-01
DAV:   5    -0.198700724811E+03   -0.97940E-04   -0.67372E-04  4784   0.412E-01    0.143E-01
DAV:   6    -0.198700600111E+03    0.12470E-03   -0.21630E-04  4712   0.263E-01    0.357E-02
DAV:   7    -0.198700601201E+03   -0.10902E-05   -0.57886E-05  3696   0.597E-02    0.189E-02
DAV:   8    -0.198700600895E+03    0.30556E-06   -0.19376E-06  1984   0.224E-02
   1 F= -.19870060E+03 E0= -.19870060E+03  d E =-.388093E-16
  in kB      50.20353    50.49856    49.23776     0.00000     0.00000     0.00000
  external pressure =       49.98 kB  Pullay stress =        0.00 kB

BiI3 at 5 GPa, as DFT relaxed it:
P-1; a 6.870, b 9.654, c 12.238, α 89.9, β 75.2, γ 89.9
Bi 2i 0.732 0.216 0.746
Bi 2i 0.063 0.268 0.414
Bi 2i 0.601 0.732 0.922
I 2i 0.564 0.934 0.713
I 2i 0.612 0.252 0.523
I 2i 0.280 0.250 0.855
I 2i 0.101 0.438 0.624
I 2i 0.558 0.564 0.712
I 2i 0.769 0.063 0.959
I 2i 0.112 0.064 0.617
I 2i 0.775 0.438 0.951
I 2i 0.053 0.753 0.811
Bi has 8 I at 3.03–3.62 Å.

VASP's OSZICAR for BiI3 at 5 GPa, and the stress from its OUTCAR, to which the script adds a correction for the finite basis (the Pulay stress):
       N       E                     dE             d eps       ncg     rms          rms(c)
DAV:   1    -0.794212342649E+03   -0.79421E+03   -0.53102E+00  4448   0.117E+01    0.426E+00
DAV:   2    -0.794199967576E+03    0.12375E-01   -0.51854E-01  6936   0.358E+00    0.352E+00
DAV:   3    -0.794204105021E+03   -0.41374E-02   -0.86762E-02  6112   0.116E+00    0.584E-01
DAV:   4    -0.794200861345E+03    0.32437E-02   -0.21503E-02  5704   0.573E-01    0.632E-01
DAV:   5    -0.794201101288E+03   -0.23994E-03   -0.15965E-03  5744   0.129E-01    0.384E-01
DAV:   6    -0.794201089931E+03    0.11358E-04   -0.20165E-04  5960   0.964E-02    0.161E-01
DAV:   7    -0.794201077145E+03    0.12786E-04   -0.59593E-05  5096   0.285E-02    0.486E-02
DAV:   8    -0.794201078283E+03   -0.11376E-05   -0.11129E-05  2928   0.180E-02
   1 F= -.79420108E+03 E0= -.79420108E+03  d E =-.157084E-36
  in kB      50.32819    50.16695    50.53861    -0.00516    -0.00894    -0.12523
  external pressure =       50.34 kB  Pullay stress =        0.00 kB

WI4 at 5 GPa, as DFT relaxed it:
C2/m; a 12.322, b 7.247, c 8.913, α 90.0, β 132.0, γ 90.0
W 4g 0.000 0.297 0.000
I 8j 0.457 0.760 0.666
I 4i 0.762 0.500 0.813
I 4i 0.198 0.000 0.156
W has 6 I at 2.65–2.82 Å; W–W contacts of 2.95 Å.

VASP's OSZICAR for WI4 at 5 GPa, and the stress from its OUTCAR, to which the script adds a correction for the finite basis (the Pulay stress):
       N       E                     dE             d eps       ncg     rms          rms(c)
DAV:   1     0.474123385568E+03    0.47412E+03   -0.42755E+04 23112   0.145E+03
DAV:   2    -0.255120861164E+03   -0.72924E+03   -0.70663E+03 26900   0.291E+02
DAV:   3    -0.323506578090E+03   -0.68386E+02   -0.67669E+02 26694   0.920E+01
DAV:   4    -0.325026250633E+03   -0.15197E+01   -0.15130E+01 26374   0.150E+01
DAV:   5    -0.325060643725E+03   -0.34393E-01   -0.34380E-01 27184   0.227E+00
DAV:   6    -0.325061257439E+03   -0.61371E-03   -0.61361E-03 26606   0.296E-01    0.515E+01
DAV:   7    -0.301259027239E+03    0.23802E+02   -0.54996E+00 25264   0.102E+01    0.450E+01
DAV:   8    -0.301488630503E+03   -0.22960E+00   -0.47035E+00 25732   0.831E+00    0.272E+01
DAV:   9    -0.301456007681E+03    0.32623E-01   -0.16450E+00 25018   0.576E+00    0.851E+00
DAV:  10    -0.301346948082E+03    0.10906E+00   -0.31089E-01 24092   0.220E+00    0.344E+00
DAV:  11    -0.301361668458E+03   -0.14720E-01   -0.59408E-02 25284   0.969E-01    0.202E+00
DAV:  12    -0.301365130993E+03   -0.34625E-02   -0.60216E-03 26118   0.272E-01    0.172E+00
DAV:  13    -0.301364738676E+03    0.39232E-03   -0.34736E-03 25438   0.283E-01    0.116E+00
DAV:  14    -0.301369492886E+03   -0.47542E-02   -0.11937E-02 23974   0.507E-01    0.618E-01
DAV:  15    -0.301369909944E+03   -0.41706E-03   -0.18258E-03 23822   0.170E-01    0.206E-01
DAV:  16    -0.301370230374E+03   -0.32043E-03   -0.29947E-04 25212   0.790E-02    0.205E-01
DAV:  17    -0.301370329488E+03   -0.99114E-04   -0.20082E-04 24302   0.582E-02    0.146E-01
DAV:  18    -0.301370354027E+03   -0.24539E-04   -0.46419E-05 25086   0.281E-02    0.663E-02
DAV:  19    -0.301370382309E+03   -0.28282E-04   -0.43185E-05 24832   0.304E-02    0.211E-02
DAV:  20    -0.301370389011E+03   -0.67025E-05   -0.18840E-05 22572   0.155E-02    0.336E-02
DAV:  21    -0.301370390141E+03   -0.11295E-05   -0.90245E-07 11728   0.385E-03
   1 F= -.30137039E+03 E0= -.30136173E+03  d E =-.173152E-01  mag=     1.8634
  in kB      48.88969    49.34236    48.78657     0.00000     0.00000    -0.12543
  external pressure =       49.01 kB  Pullay stress =        0.00 kB
